# More states and competing phases in DFT: BeXe5Cl12

DFT here is VASP in r²SCAN+rVV10.

S15, as DFT relaxed it:
P1; a 5.221, b 13.673, c 18.479, α 77.7, β 89.1, γ 83.4
Be 0.177 0.516 0.469
Be 0.678 0.516 0.469
Xe 0.958 0.847 0.363
Xe 0.038 0.083 0.856
Xe 0.440 0.077 0.253
Xe 0.862 0.171 0.571
Xe 0.031 0.392 0.860
Xe 0.475 0.470 0.238
Xe 0.443 0.565 0.703
Xe 0.433 0.998 0.477
Xe 0.029 0.976 0.106
Xe 0.590 0.862 0.966
Cl 0.460 0.405 0.458
Cl 0.934 0.476 0.555
Cl 0.921 0.555 0.384
Cl 0.395 0.625 0.481
Cl 0.584 0.928 0.740
Cl 0.312 0.024 0.678
Cl 0.559 0.475 0.001
Cl 0.441 0.594 0.920
Cl 0.364 0.223 0.040
Cl 0.076 0.337 0.161
Cl 0.883 0.699 0.831
Cl 0.425 0.754 0.258
Cl 0.158 0.686 0.086
Cl 0.174 0.783 0.799
Cl 0.777 0.289 0.116
Cl 0.593 0.175 0.963
Cl 0.730 0.730 0.194
Cl 0.928 0.593 0.056
Cl 0.808 0.739 0.620
Cl 0.061 0.837 0.580
Cl 0.827 0.201 0.343
Cl 0.091 0.281 0.371
Cl 0.572 0.241 0.748
Cl 0.294 0.305 0.675
Be has 4 Cl at 2.02–2.04 Å; Xe has 3 to 11 Cl at 3.30–4.65 Å; Cl–Cl contacts of 2.00–2.02 Å.

The relaxation of S15 on the coarser k-mesh, printed by the script:
step   energy/eV  volume/Å³  force/(eV/Å)  pressure/GPa  cycles
   1  -393.40033   1317.222         0.203         0.019      10
   2  -393.42195   1291.039        0.2055         0.139       9
   3   -393.4587   1282.456        0.1076          0.09      10
   4  -393.46046   1274.934        0.2646          0.02      10
   5  -393.47291   1275.847        0.2696        -0.007      10
   6  -393.48153   1277.685        0.3467        -0.027      10
   7  -393.49147   1279.669        0.1803         0.006      10
   8  -393.49652   1278.239        0.1962         0.005      10
   9  -393.50508   1276.008         0.289         0.041      10
  10   -393.5024   1278.093        0.3206         0.023      10
  11  -393.49577   1279.324        0.4835        -0.006      10
  12  -393.51553   1280.503        0.3235         0.023      10
  13  -393.48843   1280.058        0.6507         0.028      10
  14  -393.50782   1277.975        0.5412        -0.002      10
  15  -393.49826   1277.941        0.6778         0.152      10
  16  -393.51166   1278.863        0.4727        -0.053      10
  17  -393.50448   1279.148        0.3764         0.135      10
  18  -393.52372   1279.308          0.16         0.037      10
  19  -393.51867   1279.621        0.2553         0.042      10
  20  -393.52841    1279.99        0.0601         0.046      10
  21  -393.52307   1280.738        0.2109         0.014      10
  22  -393.52695   1280.465        0.1811         0.042      10
  23  -393.52934   1280.456         0.202         0.037      11
  24  -393.53057   1280.715        0.0772         0.037      11
  25  -393.53129   1280.016        0.0517         0.041      11
  26  -393.53198   1280.258        0.0386         0.046      11

VASP's OSZICAR for S15, on the final 5×2×2 k-mesh:
       N       E                     dE             d eps       ncg     rms          rms(c)
DAV:   1    -0.393561092951E+03   -0.39356E+03   -0.62273E+00  4208   0.774E+00    0.391E+00
DAV:   2    -0.393533600963E+03    0.27492E-01   -0.18942E-01  4952   0.106E+00    0.239E+00
DAV:   3    -0.393529941429E+03    0.36595E-02   -0.72044E-02  4712   0.621E-01    0.449E-01
DAV:   4    -0.393530209671E+03   -0.26824E-03   -0.81883E-03  4800   0.234E-01    0.170E-01
DAV:   5    -0.393529952069E+03    0.25760E-03   -0.12882E-03  4864   0.863E-02    0.101E-01
DAV:   6    -0.393529872751E+03    0.79318E-04   -0.22294E-04  4952   0.506E-02    0.288E-02
DAV:   7    -0.393529856666E+03    0.16086E-04   -0.14689E-04  4544   0.333E-02    0.174E-02
DAV:   8    -0.393529847000E+03    0.96656E-05   -0.48143E-05  4088   0.182E-02
   1 F= -.39352985E+03 E0= -.39352985E+03  d E =-.699960E-21

S73, as DFT relaxed it:
P1; a 5.136, b 14.600, c 18.116, α 107.7, β 90.2, γ 90.5
Be 0.721 0.468 0.509
Be 0.224 0.469 0.509
Xe 0.081 0.759 0.372
Xe 0.064 0.792 0.604
Xe 0.576 0.004 0.739
Xe 0.876 0.133 0.396
Xe 0.105 0.342 0.127
Xe 0.424 0.431 0.742
Xe 0.600 0.530 0.273
Xe 0.888 0.609 0.907
Xe 0.593 0.154 0.978
Xe 0.387 0.818 0.042
Cl 0.469 0.365 0.518
Cl 0.970 0.424 0.419
Cl 0.975 0.513 0.600
Cl 0.477 0.571 0.500
Cl 0.278 0.010 0.527
Cl 0.597 0.931 0.496
Cl 0.618 0.462 0.034
Cl 0.346 0.412 0.952
Cl 0.115 0.087 0.141
Cl 0.902 0.296 0.840
Cl 0.168 0.611 0.123
Cl 0.881 0.875 0.888
Cl 0.155 0.978 0.918
Cl 0.871 0.704 0.147
Cl 0.162 0.191 0.802
Cl 0.825 0.990 0.109
Cl 0.609 0.683 0.720
Cl 0.323 0.741 0.793
Cl 0.610 0.871 0.262
Cl 0.310 0.961 0.284
Cl 0.670 0.177 0.607
Cl 0.985 0.263 0.629
Cl 0.637 0.221 0.230
Cl 0.364 0.281 0.307
Be has 4 Cl at 2.02–2.03 Å; Xe has 2 to 12 Cl at 3.29–4.73 Å; Cl–Cl contacts of 1.99–2.01 Å.

The relaxation of S73 on the coarser k-mesh, printed by the script:
step   energy/eV  volume/Å³  force/(eV/Å)  pressure/GPa  cycles
   1  -393.31491   1327.805        0.1989         0.019      10
   2  -393.33305   1301.415        0.2065         0.136       9
   3  -393.35882   1289.147        0.1015         0.078      10
   4   -393.3693   1289.902        0.0909          0.03      10
   5  -393.37353    1294.93        0.1234         0.005      10
   6  -393.37769   1294.837        0.0969         0.037      10
   7  -393.37702   1291.617        0.1327         0.055      10
   8  -393.38233   1292.027        0.0927         0.045      10
   9  -393.38252   1293.804         0.085         0.028      11
  10   -393.3846   1293.824        0.0381         0.044      11

VASP's OSZICAR for S73, on the final 5×2×2 k-mesh:
       N       E                     dE             d eps       ncg     rms          rms(c)
DAV:   1    -0.393414373627E+03   -0.39341E+03   -0.61885E+00  4248   0.769E+00    0.395E+00
DAV:   2    -0.393386428727E+03    0.27945E-01   -0.17387E-01  4960   0.101E+00    0.241E+00
DAV:   3    -0.393383858651E+03    0.25701E-02   -0.70081E-02  4656   0.591E-01    0.429E-01
DAV:   4    -0.393384087228E+03   -0.22858E-03   -0.65019E-03  4808   0.208E-01    0.162E-01
DAV:   5    -0.393383873802E+03    0.21343E-03   -0.99117E-04  4880   0.765E-02    0.972E-02
DAV:   6    -0.393383842974E+03    0.30828E-04   -0.25432E-04  4848   0.471E-02    0.232E-02
DAV:   7    -0.393383843285E+03   -0.31127E-06   -0.10081E-04  4424   0.245E-02
   1 F= -.39338384E+03 E0= -.39338384E+03  d E =-.502120E-18

S3, as DFT relaxed it:
P1; a 5.124, b 15.244, c 16.769, α 77.8, β 84.7, γ 86.4
Be 0.720 0.504 0.503
Be 0.219 0.505 0.502
Xe 0.434 0.192 0.596
Xe 0.401 0.085 0.285
Xe 0.537 0.923 0.721
Xe 0.497 0.816 0.408
Xe 0.796 0.678 0.076
Xe 0.850 0.552 0.756
Xe 0.097 0.455 0.251
Xe 0.141 0.330 0.929
Xe 0.278 0.893 0.989
Xe 0.658 0.116 0.017
Cl 0.946 0.602 0.519
Cl 0.493 0.544 0.408
Cl 0.446 0.465 0.597
Cl 0.993 0.407 0.486
Cl 0.090 0.040 0.524
Cl 0.842 0.967 0.482
Cl 0.578 0.516 0.948
Cl 0.359 0.492 0.055
Cl 0.704 0.892 0.172
Cl 0.241 0.681 0.878
Cl 0.699 0.328 0.126
Cl 0.233 0.116 0.833
Cl 0.932 0.060 0.797
Cl 0.979 0.237 0.170
Cl 0.958 0.771 0.836
Cl 0.006 0.946 0.208
Cl 0.930 0.307 0.705
Cl 0.614 0.308 0.785
Cl 0.550 0.302 0.358
Cl 0.850 0.218 0.396
Cl 0.089 0.789 0.611
Cl 0.395 0.707 0.646
Cl 0.321 0.700 0.220
Cl 0.005 0.700 0.300
Be has 4 Cl at 2.02–2.03 Å; Xe has 7 to 9 Cl at 3.31–4.36 Å; Cl–Cl contacts of 2.00–2.01 Å.

The relaxation of S3 on the coarser k-mesh, printed by the script:
step   energy/eV  volume/Å³  force/(eV/Å)  pressure/GPa  cycles
   1  -393.46953   1313.093        0.2156         0.015      10
   2  -393.49636   1286.997        0.2144         0.137       9
   3  -393.52566   1275.024        0.2817         0.058      10
   4   -393.5282   1263.988        0.1834         0.064      10
   5   -393.5411   1271.475        0.0871         0.035      10
   6  -393.54621   1277.355        0.1439         0.009      10
   7  -393.54788   1274.992        0.1336         0.035      10
   8  -393.55014   1270.228        0.0854         0.062       9
   9  -393.55356    1273.72        0.0379         0.046      10

VASP's OSZICAR for S3, on the final 5×2×2 k-mesh:
       N       E                     dE             d eps       ncg     rms          rms(c)
DAV:   1    -0.393583957439E+03   -0.39358E+03   -0.62327E+00  4240   0.771E+00    0.393E+00
DAV:   2    -0.393554579868E+03    0.29378E-01   -0.17573E-01  4984   0.101E+00    0.240E+00
DAV:   3    -0.393551506207E+03    0.30737E-02   -0.70015E-02  4688   0.586E-01    0.425E-01
DAV:   4    -0.393551545583E+03   -0.39376E-04   -0.59766E-03  4736   0.201E-01    0.157E-01
DAV:   5    -0.393551311325E+03    0.23426E-03   -0.12075E-03  4920   0.810E-02    0.897E-02
DAV:   6    -0.393551259480E+03    0.51845E-04   -0.23461E-04  4856   0.470E-02    0.247E-02
DAV:   7    -0.393551250953E+03    0.85270E-05   -0.11020E-04  4496   0.259E-02    0.149E-02
DAV:   8    -0.393551238306E+03    0.12646E-04   -0.25589E-05  3752   0.143E-02    0.761E-03
DAV:   9    -0.393551230176E+03    0.81303E-05   -0.81325E-06  3296   0.149E-02
   1 F= -.39355123E+03 E0= -.39355123E+03  d E =-.130019E-14

S9, as DFT relaxed it:
P1; a 5.197, b 14.200, c 17.885, α 101.4, β 90.3, γ 98.0
Be 0.768 0.521 0.507
Be 0.266 0.521 0.508
Xe 0.066 0.845 0.609
Xe 0.936 0.073 0.139
Xe 0.557 0.079 0.724
Xe 0.978 0.189 0.401
Xe 0.915 0.391 0.116
Xe 0.492 0.472 0.745
Xe 0.530 0.581 0.273
Xe 0.416 0.961 0.285
Xe 0.955 0.964 0.875
Xe 0.399 0.849 0.027
Cl 0.476 0.413 0.517
Cl 0.002 0.484 0.419
Cl 0.031 0.557 0.596
Cl 0.557 0.628 0.498
Cl 0.379 0.066 0.513
Cl 0.643 0.974 0.499
Cl 0.421 0.463 0.971
Cl 0.554 0.583 0.048
Cl 0.587 0.202 0.942
Cl 0.886 0.335 0.822
Cl 0.831 0.769 0.151
Cl 0.588 0.748 0.715
Cl 0.850 0.688 0.892
Cl 0.113 0.702 0.183
Cl 0.174 0.275 0.862
Cl 0.363 0.166 0.026
Cl 0.284 0.733 0.783
Cl 0.056 0.588 0.915
Cl 0.882 0.827 0.394
Cl 0.160 0.743 0.393
Cl 0.129 0.219 0.626
Cl 0.852 0.299 0.613
Cl 0.303 0.314 0.234
Cl 0.580 0.272 0.293
Be has 4 Cl at 2.02–2.04 Å; Xe has 2 to 14 Cl at 3.32–4.50 Å; Cl–Cl contacts of 1.99–2.01 Å.

The relaxation of S9 on the coarser k-mesh, printed by the script:
step   energy/eV  volume/Å³  force/(eV/Å)  pressure/GPa  cycles
   1  -393.44862   1318.695        0.1976         0.024      10
   2  -393.47408   1292.486        0.2007         0.146       9
   3  -393.52158   1284.254        0.1076         0.097      10
   4  -393.53213   1278.031        0.2326         0.039      11
   5  -393.53554   1277.928        0.1195         0.047      10
   6  -393.54195   1283.213        0.0883         0.022      10
   7  -393.54308   1284.684        0.2314        -0.011      10
   8   -393.5488   1281.141        0.2425         0.024      11
   9  -393.54032   1277.239         0.318         0.111      10
  10  -393.55223   1281.143        0.0572         0.038      10
  11  -393.55335   1281.796        0.0752         0.042      10
  12  -393.55476   1280.838        0.0793          0.04      11
  13   -393.5544   1280.526        0.0728         0.051      11
  14  -393.55498   1280.894        0.0528         0.042      11
  15  -393.55533   1280.662        0.0502         0.046      11
  16  -393.55568   1280.733        0.0135         0.048      11

VASP's OSZICAR for S9, on the final 5×2×2 k-mesh:
       N       E                     dE             d eps       ncg     rms          rms(c)
DAV:   1    -0.393584237672E+03   -0.39358E+03   -0.62116E+00  4216   0.773E+00    0.391E+00
DAV:   2    -0.393556969420E+03    0.27268E-01   -0.19086E-01  4968   0.106E+00    0.240E+00
DAV:   3    -0.393553559667E+03    0.34098E-02   -0.69560E-02  4688   0.608E-01    0.445E-01
DAV:   4    -0.393553785695E+03   -0.22603E-03   -0.75665E-03  4776   0.226E-01    0.165E-01
DAV:   5    -0.393553555865E+03    0.22983E-03   -0.12599E-03  4888   0.851E-02    0.981E-02
DAV:   6    -0.393553485401E+03    0.70464E-04   -0.21348E-04  4960   0.497E-02    0.296E-02
DAV:   7    -0.393553469384E+03    0.16016E-04   -0.14036E-04  4680   0.336E-02    0.177E-02
DAV:   8    -0.393553461131E+03    0.82531E-05   -0.53878E-05  4024   0.183E-02
   1 F= -.39355346E+03 E0= -.39355346E+03  d E =-.141856E-16

S12, as DFT relaxed it:
P1; a 5.178, b 14.531, c 17.741, α 72.4, β 88.7, γ 89.1
Be 0.215 0.480 0.500
Be 0.715 0.480 0.499
Xe 0.362 0.571 0.720
Xe 0.520 0.932 0.746
Xe 0.386 0.025 0.259
Xe 0.032 0.145 0.608
Xe 0.861 0.370 0.857
Xe 0.525 0.434 0.269
Xe 0.934 0.799 0.404
Xe 0.077 0.614 0.108
Xe 0.358 0.179 0.015
Xe 0.575 0.824 0.985
Cl 0.470 0.373 0.500
Cl 0.958 0.446 0.592
Cl 0.972 0.516 0.407
Cl 0.460 0.588 0.499
Cl 0.728 0.042 0.449
Cl 0.460 0.943 0.496
Cl 0.354 0.495 0.958
Cl 0.616 0.436 0.041
Cl 0.803 0.084 0.912
Cl 0.043 0.320 0.154
Cl 0.820 0.643 0.874
Cl 0.132 0.908 0.089
Cl 0.840 0.959 0.141
Cl 0.093 0.744 0.838
Cl 0.795 0.211 0.193
Cl 0.075 0.027 0.857
Cl 0.665 0.705 0.218
Cl 0.369 0.736 0.281
Cl 0.785 0.744 0.644
Cl 0.047 0.849 0.613
Cl 0.294 0.187 0.398
Cl 0.973 0.269 0.375
Cl 0.303 0.274 0.766
Cl 0.597 0.223 0.714
Be has 4 Cl at 2.03 Å; Xe has 3 to 11 Cl at 3.30–4.12 Å; Cl–Cl contacts of 2.00–2.01 Å.

The relaxation of S12 on the coarser k-mesh, printed by the script:
step   energy/eV  volume/Å³  force/(eV/Å)  pressure/GPa  cycles
   1  -393.42771   1310.307        0.1845         0.025      11
   2  -393.45377    1284.26         0.192         0.147       9
   3  -393.50125   1270.586        0.1053          0.09      10
   4  -393.50413    1265.66        0.1982         0.041      10
   5    -393.516   1271.935        0.1033         0.022      10
   6  -393.51364   1272.031        0.1651        -0.002      10
   7  -393.52367   1271.934        0.0664          0.04      10
   8  -393.52268   1271.658        0.1421         0.035      11
   9  -393.52631   1271.307        0.0548         0.044      11
  10  -393.52631   1271.063        0.0864         0.037      11
  11  -393.52777   1271.779        0.0328         0.049      11

VASP's OSZICAR for S12, on the final 5×2×2 k-mesh:
       N       E                     dE             d eps       ncg     rms          rms(c)
DAV:   1    -0.393561949910E+03   -0.39356E+03   -0.62263E+00  4248   0.775E+00    0.385E+00
DAV:   2    -0.393533440010E+03    0.28510E-01   -0.21096E-01  4960   0.110E+00    0.240E+00
DAV:   3    -0.393529059128E+03    0.43809E-02   -0.71675E-02  4808   0.613E-01    0.426E-01
DAV:   4    -0.393528931368E+03    0.12776E-03   -0.77129E-03  4688   0.232E-01    0.157E-01
DAV:   5    -0.393528644127E+03    0.28724E-03   -0.16529E-03  4952   0.940E-02    0.917E-02
DAV:   6    -0.393528498260E+03    0.14587E-03   -0.17178E-04  4864   0.484E-02    0.385E-02
DAV:   7    -0.393528401687E+03    0.96573E-04   -0.13518E-04  5232   0.464E-02    0.168E-02
DAV:   8    -0.393528388368E+03    0.13319E-04   -0.16095E-04  4456   0.272E-02    0.169E-02
DAV:   9    -0.393528376552E+03    0.11815E-04   -0.16405E-05  3600   0.134E-02    0.968E-03
DAV:  10    -0.393528364643E+03    0.11909E-04   -0.12207E-05  3424   0.186E-02    0.451E-03
DAV:  11    -0.393528364483E+03    0.16003E-06   -0.21046E-05  3568   0.886E-03
   1 F= -.39352836E+03 E0= -.39352836E+03  d E =-.157832E-24

S21, as DFT relaxed it:
P1; a 5.260, b 14.549, c 17.647, α 72.6, β 84.6, γ 88.8
Be 0.089 0.553 0.464
Be 0.587 0.553 0.465
Xe 0.952 0.414 0.873
Xe 0.651 0.956 0.712
Xe 0.342 0.101 0.244
Xe 0.824 0.235 0.571
Xe 0.429 0.192 0.973
Xe 0.357 0.788 0.242
Xe 0.471 0.597 0.720
Xe 0.901 0.682 0.101
Xe 0.896 0.991 0.107
Xe 0.459 0.896 0.962
Cl 0.347 0.452 0.452
Cl 0.814 0.507 0.556
Cl 0.862 0.600 0.373
Cl 0.329 0.654 0.478
Cl 0.561 0.016 0.484
Cl 0.277 0.097 0.514
Cl 0.559 0.487 0.035
Cl 0.401 0.593 0.954
Cl 0.901 0.139 0.841
Cl 0.112 0.360 0.100
Cl 0.862 0.707 0.864
Cl 0.963 0.889 0.429
Cl 0.737 0.872 0.348
Cl 0.179 0.785 0.815
Cl 0.800 0.276 0.136
Cl 0.189 0.094 0.778
Cl 0.623 0.441 0.256
Cl 0.305 0.518 0.227
Cl 0.925 0.751 0.632
Cl 0.217 0.843 0.584
Cl 0.827 0.197 0.367
Cl 0.038 0.317 0.317
Cl 0.523 0.326 0.743
Cl 0.235 0.366 0.674
Be has 4 Cl at 2.03–2.04 Å; Xe has 3 to 10 Cl at 3.25–4.54 Å; Cl–Cl contacts of 1.99–2.02 Å.

The relaxation of S21 on the coarser k-mesh, printed by the script:
step   energy/eV  volume/Å³  force/(eV/Å)  pressure/GPa  cycles
   1  -393.39151    1322.31         0.205         0.022      11
   2  -393.41496   1296.031        0.2094          0.14       9
   3  -393.46111   1288.956        0.1468         0.094      10
   4  -393.47667   1280.189        0.2177         0.033      10
   5  -393.47981   1278.292        0.2065         0.029      10
   6  -393.48466   1285.293        0.1721         0.028      10
   7   -393.4804    1290.77        0.3013        -0.012      10
   8  -393.49115   1286.239        0.2324         0.008      10
   9   -393.4935   1283.571        0.2511         0.063      10
  10  -393.49626   1285.525        0.4385         0.017      10
  11  -393.47577   1288.029        0.4957        -0.008      10
  12  -393.50274   1285.204        0.0839         0.049      10
  13   -393.5059    1284.24        0.1741          0.02      10
  14  -393.50755   1284.427        0.1429         0.013      10
  15  -393.51062    1284.44        0.1482         0.044      10
  16  -393.50934   1285.133        0.1876         0.014      10
  17  -393.51105   1283.186        0.1391         0.068      10
  18  -393.50993   1284.034         0.324        -0.022      10
  19  -393.51248   1284.384        0.1052         0.063      10
  20  -393.50711   1284.387        0.4005        -0.011      10
  21  -393.51568   1283.743        0.1744         0.035      10
  22  -393.50813   1283.177        0.2221         0.022      10
  23  -393.51654   1283.787        0.1175         0.033      10
  24  -393.51754   1283.548        0.0773         0.043      11
  25  -393.51855   1283.296         0.142         0.039      11
  26  -393.51857   1283.234        0.0575         0.028      11
  27   -393.5195   1283.175        0.0504          0.04      11
  28  -393.51949   1283.254        0.0675          0.04      11
  29  -393.52019    1283.08        0.0544         0.038      11
  30  -393.52034   1282.882        0.0369          0.04      11

VASP's OSZICAR for S21, on the final 5×2×2 k-mesh:
       N       E                     dE             d eps       ncg     rms          rms(c)
DAV:   1    -0.393551335954E+03   -0.39355E+03   -0.62426E+00  4256   0.774E+00    0.390E+00
DAV:   2    -0.393522897131E+03    0.28439E-01   -0.19805E-01  4936   0.107E+00    0.240E+00
DAV:   3    -0.393520166284E+03    0.27308E-02   -0.69590E-02  4696   0.603E-01    0.452E-01
DAV:   4    -0.393520246431E+03   -0.80146E-04   -0.69218E-03  4744   0.225E-01    0.164E-01
DAV:   5    -0.393520034435E+03    0.21200E-03   -0.14999E-03  4872   0.920E-02    0.986E-02
DAV:   6    -0.393519973572E+03    0.60862E-04   -0.22028E-04  4896   0.507E-02    0.316E-02
DAV:   7    -0.393519951526E+03    0.22046E-04   -0.14596E-04  5104   0.358E-02    0.158E-02
DAV:   8    -0.393519944193E+03    0.73333E-05   -0.70894E-05  4072   0.201E-02
   1 F= -.39351994E+03 E0= -.39351994E+03  d E =-.196265E-11

S31, as DFT relaxed it:
P1; a 5.138, b 14.227, c 18.172, α 77.0, β 87.5, γ 88.6
Be 0.627 0.509 0.511
Be 0.127 0.508 0.511
Xe 0.387 0.189 0.585
Xe 0.240 0.912 0.154
Xe 0.666 0.929 0.717
Xe 0.295 0.836 0.412
Xe 0.239 0.626 0.110
Xe 0.878 0.540 0.750
Xe 0.701 0.439 0.264
Xe 0.210 0.273 0.153
Xe 0.137 0.054 0.849
Xe 0.666 0.138 0.014
Cl 0.868 0.613 0.526
Cl 0.387 0.553 0.424
Cl 0.367 0.464 0.598
Cl 0.885 0.406 0.494
Cl 0.982 0.041 0.517
Cl 0.694 0.959 0.497
Cl 0.693 0.545 0.961
Cl 0.834 0.440 0.043
Cl 0.584 0.833 0.952
Cl 0.433 0.676 0.825
Cl 0.933 0.068 0.308
Cl 0.584 0.281 0.772
Cl 0.148 0.307 0.884
Cl 0.666 0.022 0.249
Cl 0.151 0.753 0.865
Cl 0.847 0.857 0.023
Cl 0.894 0.282 0.700
Cl 0.362 0.410 0.911
Cl 0.165 0.269 0.376
Cl 0.470 0.182 0.367
Cl 0.118 0.795 0.642
Cl 0.425 0.717 0.618
Cl 0.679 0.726 0.246
Cl 0.973 0.669 0.310
Be has 4 Cl at 2.02–2.03 Å; Xe has 2 to 12 Cl at 3.36–4.56 Å; Cl–Cl contacts of 1.99–2.01 Å.

The relaxation of S31 on the coarser k-mesh, printed by the script:
step   energy/eV  volume/Å³  force/(eV/Å)  pressure/GPa  cycles
   1  -393.36691   1327.657        0.1957         0.021      10
   2  -393.38931   1301.266        0.1989         0.138       9
   3  -393.42603   1291.638        0.1248         0.112      10
   4  -393.43523   1284.452         0.195         0.036      11
   5   -393.4403    1286.29        0.3124        -0.007      10
   6  -393.44201   1294.334        0.2188         0.045      10
   7  -393.45135   1295.436        0.1507         0.018      10
   8   -393.4531   1290.338        0.1683         0.047      10
   9  -393.45441   1291.793        0.1202         0.051      10
  10  -393.45799   1295.018         0.072         0.039      10
  11  -393.45951   1294.412        0.0577         0.028      11
  12  -393.46005   1292.803        0.0342         0.051      11

VASP's OSZICAR for S31, on the final 5×2×2 k-mesh:
       N       E                     dE             d eps       ncg     rms          rms(c)
DAV:   1    -0.393491545271E+03   -0.39349E+03   -0.62143E+00  4224   0.770E+00    0.395E+00
DAV:   2    -0.393463520771E+03    0.28025E-01   -0.18097E-01  4984   0.104E+00    0.241E+00
DAV:   3    -0.393460068730E+03    0.34520E-02   -0.73307E-02  4696   0.611E-01    0.457E-01
DAV:   4    -0.393460430635E+03   -0.36190E-03   -0.74702E-03  4744   0.224E-01    0.170E-01
DAV:   5    -0.393460195795E+03    0.23484E-03   -0.10940E-03  4872   0.813E-02    0.100E-01
DAV:   6    -0.393460165481E+03    0.30314E-04   -0.26942E-04  4976   0.494E-02    0.242E-02
DAV:   7    -0.393460167729E+03   -0.22477E-05   -0.97465E-05  4488   0.252E-02
   1 F= -.39346017E+03 E0= -.39346017E+03  d E =-.110666E-21

S51, as DFT relaxed it:
P1; a 5.106, b 15.301, c 16.982, α 78.1, β 84.1, γ 86.5
Be 0.733 0.515 0.514
Be 0.232 0.516 0.514
Xe 0.431 0.208 0.600
Xe 0.413 0.104 0.287
Xe 0.537 0.944 0.714
Xe 0.479 0.838 0.416
Xe 0.803 0.680 0.098
Xe 0.020 0.751 0.855
Xe 0.149 0.470 0.258
Xe 0.154 0.333 0.940
Xe 0.306 0.900 0.005
Xe 0.673 0.126 0.032
Cl 0.956 0.610 0.538
Cl 0.506 0.562 0.422
Cl 0.460 0.470 0.605
Cl 0.008 0.421 0.491
Cl 0.095 0.057 0.523
Cl 0.846 0.987 0.480
Cl 0.507 0.543 0.943
Cl 0.357 0.503 0.057
Cl 0.723 0.903 0.185
Cl 0.042 0.531 0.770
Cl 0.726 0.351 0.131
Cl 0.250 0.123 0.840
Cl 0.932 0.072 0.811
Cl 0.994 0.259 0.178
Cl 0.680 0.585 0.758
Cl 0.022 0.959 0.220
Cl 0.935 0.315 0.712
Cl 0.625 0.324 0.794
Cl 0.583 0.320 0.361
Cl 0.866 0.232 0.405
Cl 0.058 0.801 0.620
Cl 0.387 0.726 0.640
Cl 0.320 0.716 0.238
Cl 0.000 0.711 0.317
Be has 4 Cl at 2.02–2.03 Å; Xe has 5 to 10 Cl at 3.29–4.54 Å; Cl–Cl contacts of 2.00–2.01 Å.

The relaxation of S51 on the coarser k-mesh, printed by the script:
step   energy/eV  volume/Å³  force/(eV/Å)  pressure/GPa  cycles
   1   -393.3371   1323.413        0.1841         0.021      11
   2  -393.35537   1297.114        0.1858          0.14       9
   3  -393.37364   1284.559        0.2316         0.035      10
   4  -393.37668   1285.119        0.1464         0.017      10
   5  -393.38475   1290.711        0.0845         0.032      10
   6  -393.39322   1289.786        0.1255         0.024      10
   7  -393.39613   1287.628        0.1739          0.03      11
   8  -393.40195   1286.858        0.2339         0.022      10
   9  -393.39979   1289.406        0.3152          0.07      10
  10  -393.40378   1292.555        0.3038         0.023      10
  11  -393.40696    1293.42        0.1023          0.04      10
  12  -393.40802   1290.168         0.117         0.058      11
  13  -393.40978   1288.943        0.1761          0.05      11
  14  -393.41068    1291.17         0.166         0.028      11
  15  -393.41217   1291.971        0.0659         0.039      11
  16  -393.41313   1290.728        0.0935         0.058      11
  17  -393.41272   1289.703        0.2319         0.031      11
  18   -393.4145   1290.215        0.0532         0.044      11
  19  -393.41497   1290.859         0.164         0.014      11
  20  -393.41679   1290.768        0.0692         0.037      11
  21  -393.41788   1290.434         0.053         0.044      11
  22  -393.42052   1289.558        0.1749          0.03      10
  23  -393.42413   1290.109        0.1338         0.025      10
  24  -393.42836   1291.142        0.2538         0.014      10
  25  -393.42221   1292.379        0.3605         0.097      10
  26   -393.4339    1292.65        0.2272         0.027      11
  27  -393.43143   1291.728         0.361         0.046      10
  28  -393.44049   1290.046        0.1637         0.076      10
  29  -393.44223   1289.129        0.2562         0.035      10
  30   -393.4442   1290.601        0.1654         0.057      10
  31   -393.4467   1290.407        0.2218         0.007      10
  32  -393.44869   1289.758        0.0762         0.046      11
  33  -393.44962   1289.641        0.0831         0.048      11
  34   -393.4508   1289.584         0.106         0.043      11
  35  -393.45176   1289.689        0.0792         0.035      11
  36  -393.45241   1290.322        0.0272         0.039      11

VASP's OSZICAR for S51, on the final 5×2×2 k-mesh:
       N       E                     dE             d eps       ncg     rms          rms(c)
DAV:   1    -0.393478961089E+03   -0.39348E+03   -0.62087E+00  4240   0.771E+00    0.394E+00
DAV:   2    -0.393450151369E+03    0.28810E-01   -0.18859E-01  4968   0.105E+00    0.241E+00
DAV:   3    -0.393447185673E+03    0.29657E-02   -0.70316E-02  4664   0.603E-01    0.445E-01
DAV:   4    -0.393447266553E+03   -0.80880E-04   -0.68635E-03  4744   0.219E-01    0.164E-01
DAV:   5    -0.393447025135E+03    0.24142E-03   -0.14406E-03  4888   0.897E-02    0.952E-02
DAV:   6    -0.393446962134E+03    0.63001E-04   -0.24586E-04  4880   0.506E-02    0.276E-02
DAV:   7    -0.393446946520E+03    0.15614E-04   -0.12539E-04  4648   0.308E-02    0.153E-02
DAV:   8    -0.393446934927E+03    0.11593E-04   -0.42042E-05  4008   0.184E-02    0.103E-02
DAV:   9    -0.393446925566E+03    0.93606E-05   -0.63153E-06  3160   0.149E-02
   1 F= -.39344693E+03 E0= -.39344693E+03  d E =-.203045E-22

S58, as DFT relaxed it:
P1; a 5.265, b 12.631, c 19.273, α 95.9, β 94.5, γ 93.2
Be 0.253 0.495 0.501
Be 0.755 0.494 0.501
Xe 0.546 0.392 0.127
Xe 0.586 0.727 0.155
Xe 0.422 0.261 0.847
Xe 0.461 0.597 0.875
Xe 0.580 0.822 0.600
Xe 0.496 0.201 0.620
Xe 0.512 0.788 0.382
Xe 0.428 0.168 0.402
Xe 0.377 0.927 0.872
Xe 0.632 0.062 0.129
Cl 0.479 0.483 0.420
Cl 0.529 0.507 0.582
Cl 0.987 0.371 0.500
Cl 0.020 0.618 0.503
Cl 0.978 0.418 0.981
Cl 0.029 0.571 0.020
Cl 0.141 0.949 0.517
Cl 0.866 0.040 0.484
Cl 0.837 0.854 0.983
Cl 0.065 0.054 0.702
Cl 0.943 0.935 0.299
Cl 0.171 0.135 0.018
Cl 0.874 0.168 0.954
Cl 0.210 0.979 0.237
Cl 0.798 0.010 0.764
Cl 0.134 0.821 0.047
Cl 0.135 0.292 0.236
Cl 0.858 0.249 0.295
Cl 0.879 0.544 0.304
Cl 0.142 0.586 0.241
Cl 0.865 0.403 0.760
Cl 0.128 0.445 0.697
Cl 0.149 0.740 0.706
Cl 0.872 0.697 0.765
Be has 4 Cl at 2.03–2.04 Å; Xe has 6 or 7 Cl at 3.29–4.04 Å; Cl–Cl contacts of 2.00–2.01 Å.

The relaxation of S58 on the coarser k-mesh, printed by the script:
step   energy/eV  volume/Å³  force/(eV/Å)  pressure/GPa  cycles
   1    -393.351   1310.052         0.184         0.029      10
   2  -393.36748   1284.019        0.1935         0.161       9
   3  -393.40252   1266.427        0.0663         0.132      10
   4   -393.4209   1266.749        0.1394         0.004      10
   5  -393.43043   1267.527        0.1338         0.002      10
   6  -393.43661   1268.406        0.0839         0.035      10
   7  -393.43959   1266.354        0.2156         0.058      10
   8  -393.43938   1266.551        0.2498         0.107      10
   9  -393.44775   1269.331        0.1056         0.016      10
  10  -393.44693   1268.197        0.2337         0.079      10
  11   -393.4509   1266.044        0.2092         0.034      10
  12  -393.45078   1267.794        0.3476         0.115      10
  13  -393.45333   1269.922        0.1927         0.041      10
  14  -393.45205   1268.364        0.2573         0.016      10
  15  -393.46058   1266.621        0.1158         0.055      10
  16  -393.46046   1267.202        0.1923         0.072      10
  17  -393.46674   1268.832        0.1003         0.038      10
  18  -393.46919   1267.976        0.1868         0.056      12
  19  -393.47715   1266.606         0.204         0.054      11
  20  -393.48235   1269.081        0.1467         0.028      10
  21  -393.48416    1268.78        0.1548         0.073      10
  22   -393.4792   1269.094        0.2376         0.009      10
  23  -393.48427   1268.433        0.1225         0.053      10
  24  -393.48932   1268.284         0.173         0.014      10
  25  -393.48657   1269.354        0.0716         0.045      10
  26  -393.49215   1267.622        0.0819         0.055      10
  27  -393.49157   1269.206        0.0749         0.056      10
  28  -393.49328   1268.581        0.0618         0.033      10
  29  -393.49257   1268.913        0.1517         0.033      11
  30  -393.49415   1268.573        0.0415         0.056      11
  31  -393.49387   1268.339        0.0845         0.036      11
  32   -393.4947   1268.394        0.0239         0.044      11

VASP's OSZICAR for S58, on the final 5×2×2 k-mesh:
       N       E                     dE             d eps       ncg     rms          rms(c)
DAV:   1    -0.393548898299E+03   -0.39355E+03   -0.62228E+00  4232   0.773E+00    0.390E+00
DAV:   2    -0.393524200358E+03    0.24698E-01   -0.18032E-01  4984   0.103E+00    0.238E+00
DAV:   3    -0.393521203411E+03    0.29969E-02   -0.66892E-02  4712   0.591E-01    0.440E-01
DAV:   4    -0.393521593509E+03   -0.39010E-03   -0.69253E-03  4824   0.212E-01    0.162E-01
DAV:   5    -0.393521371000E+03    0.22251E-03   -0.85318E-04  4896   0.712E-02    0.979E-02
DAV:   6    -0.393521325445E+03    0.45554E-04   -0.24607E-04  4872   0.462E-02    0.214E-02
DAV:   7    -0.393521323778E+03    0.16673E-05   -0.10335E-04  4472   0.241E-02
   1 F= -.39352132E+03 E0= -.39352132E+03  d E =-.190121E-11

S60, as DFT relaxed it:
P-1; a 5.094, b 14.896, c 17.372, α 97.6, β 97.4, γ 95.5
Be 2i 0.751 0.500 0.500
Xe 2i 0.903 0.182 0.404
Xe 2i 0.268 0.079 0.708
Xe 2i 0.020 0.656 0.915
Xe 2i 0.393 0.552 0.253
Xe 2i 0.615 0.872 0.025
Cl 2i 0.522 0.601 0.483
Cl 2i 0.052 0.537 0.590
Cl 2i 0.343 0.029 0.478
Cl 2i 0.579 0.549 0.045
Cl 2i 0.067 0.893 0.836
Cl 2i 0.852 0.695 0.176
Cl 2i 0.276 0.056 0.191
Cl 2i 0.829 0.242 0.860
Cl 2i 0.342 0.297 0.298
Cl 2i 0.610 0.308 0.224
Cl 2i 0.042 0.294 0.614
Cl 2i 0.717 0.217 0.630
Be has 4 Cl at 2.02–2.03 Å; Xe has 6 to 12 Cl at 3.31–4.35 Å; Cl–Cl contacts of 2.00–2.01 Å.

The relaxation of S60 on the coarser k-mesh, printed by the script:
step   energy/eV  volume/Å³  force/(eV/Å)  pressure/GPa  cycles
   1  -393.37166   1327.219        0.2331         0.016      10
   2   -393.3955   1300.845        0.2393         0.135       9
   3  -393.41494   1283.466        0.0751         0.086      10
   4   -393.4298   1287.581        0.0511         0.035      10
   5  -393.43182   1290.707        0.0526         0.038      10
   6  -393.43695   1289.958        0.0633         0.051      10
   7  -393.43898   1287.289        0.0275         0.048      11

VASP's OSZICAR for S60, on the final 5×2×2 k-mesh:
       N       E                     dE             d eps       ncg     rms          rms(c)
DAV:   1    -0.393461572695E+03   -0.39346E+03   -0.62030E+00  4224   0.769E+00    0.394E+00
DAV:   2    -0.393433604410E+03    0.27968E-01   -0.17734E-01  4976   0.101E+00    0.241E+00
DAV:   3    -0.393431284395E+03    0.23200E-02   -0.66686E-02  4688   0.576E-01    0.435E-01
DAV:   4    -0.393431408441E+03   -0.12405E-03   -0.56163E-03  4736   0.197E-01    0.154E-01
DAV:   5    -0.393431213347E+03    0.19509E-03   -0.11873E-03  4920   0.819E-02    0.912E-02
DAV:   6    -0.393431182903E+03    0.30444E-04   -0.21653E-04  4960   0.472E-02    0.247E-02
DAV:   7    -0.393431181990E+03    0.91279E-06   -0.11635E-04  4552   0.273E-02    0.149E-02
DAV:   8    -0.393431174048E+03    0.79417E-05   -0.28483E-05  3808   0.144E-02
   1 F= -.39343117E+03 E0= -.39343117E+03  d E =-.102729E-23

S3843, as DFT relaxed it:
P1; a 9.844, b 10.241, c 13.038, α 85.5, β 72.7, γ 89.7
Be 0.502 0.512 0.864
Be 0.451 0.436 0.147
Xe 0.837 0.081 0.956
Xe 0.488 0.101 0.408
Xe 0.435 0.892 0.066
Xe 0.996 0.721 0.144
Xe 0.067 0.410 0.813
Xe 0.007 0.589 0.465
Xe 0.680 0.914 0.727
Xe 0.016 0.106 0.235
Xe 0.358 0.462 0.519
Xe 0.022 0.173 0.582
Cl 0.050 0.743 0.591
Cl 0.620 0.815 0.153
Cl 0.413 0.253 0.152
Cl 0.579 0.521 0.987
Cl 0.074 0.278 0.077
Cl 0.707 0.499 0.730
Cl 0.806 0.378 0.152
Cl 0.338 0.114 0.703
Cl 0.416 0.320 0.868
Cl 0.263 0.981 0.971
Cl 0.683 0.229 0.454
Cl 0.301 0.973 0.366
Cl 0.579 0.207 0.885
Cl 0.956 0.428 0.347
Cl 0.033 0.791 0.841
Cl 0.673 0.380 0.617
Cl 0.623 0.736 0.523
Cl 0.326 0.564 0.223
Cl 0.944 0.938 0.389
Cl 0.374 0.628 0.828
Cl 0.300 0.932 0.675
Cl 0.618 0.468 0.226
Cl 0.847 0.695 0.905
Cl 0.605 0.755 0.373
Be has 3 or 4 Cl at 1.86–2.22 Å; Xe has 2 to 10 Cl at 2.47–4.40 Å; Cl–Cl contacts of 1.99–2.08 Å.

The relaxation of S3843 on the coarser k-mesh, printed by the script:
step   energy/eV  volume/Å³  force/(eV/Å)  pressure/GPa  cycles
   1  -387.71877   1273.051        0.4683         0.228      10
   2  -387.73072   1247.758        0.4729         0.362       9
   3   -387.7978   1248.164        0.3336         0.277      11
   4  -387.81783   1255.681        0.1268        -0.029      10
   5  -387.83433   1256.802        0.1618        -0.035      10
   6  -387.84137   1252.422        0.0612         0.062      10
   7  -387.84546   1251.715        0.0827         0.079      11
   8  -387.84882   1253.053        0.0613         0.036      12
   9  -387.85455   1253.522        0.1069         0.001      11
  10  -387.86261   1252.184        0.1168         0.029      10
  11  -387.86764   1249.627        0.2012         0.055      10
  12  -387.86159    1248.06        0.2795         0.079      10
  13  -387.87618   1249.364        0.0751         0.068      10
  14  -387.87546   1250.698        0.2117         0.027      10
  15  -387.88108   1250.274        0.2808         0.061      11
  16  -387.87633   1252.262        0.2386         0.021      12
  17  -387.88137   1250.361        0.1233         0.051      10
  18  -387.88439   1250.412        0.1783         0.037      10
  19  -387.88605   1250.429        0.1582         0.042      11
  20  -387.88653   1250.134        0.1378         0.072      11
  21  -387.88887   1250.933         0.073         0.034      12
  22  -387.88932   1250.305        0.0545         0.049      11
  23   -387.8904   1250.541        0.0774         0.049      12
  24  -387.89091   1251.108        0.0259         0.046      12

VASP's OSZICAR for S3843, on the final 3×3×2 k-mesh:
       N       E                     dE             d eps       ncg     rms          rms(c)
DAV:   1    -0.387934100557E+03   -0.38793E+03   -0.60323E+00  3544   0.785E+00    0.374E+00
DAV:   2    -0.387900196795E+03    0.33904E-01   -0.27170E-01  4024   0.133E+00    0.222E+00
DAV:   3    -0.387892329530E+03    0.78673E-02   -0.83721E-02  3944   0.773E-01    0.676E-01
DAV:   4    -0.387893537783E+03   -0.12083E-02   -0.20614E-02  3960   0.380E-01    0.267E-01
DAV:   5    -0.387893158584E+03    0.37920E-03   -0.31393E-03  3976   0.142E-01    0.136E-01
DAV:   6    -0.387893058706E+03    0.99878E-04   -0.56096E-04  4040   0.581E-02    0.623E-02
DAV:   7    -0.387893010708E+03    0.47998E-04   -0.10108E-04  4160   0.381E-02    0.259E-02
DAV:   8    -0.387892993963E+03    0.16745E-04   -0.73103E-05  3912   0.259E-02    0.182E-02
DAV:   9    -0.387892985425E+03    0.85387E-05   -0.34495E-05  3384   0.195E-02
   1 F= -.38789299E+03 E0= -.38789299E+03  d E =-.273027E-11
